# Local structure and the atoms' vibrations: In2Ni3Si3, polymorph S21

The nominal charges in In2Ni3Si3 are In +3, Ni +2 and Si -4.

Local structure and the atoms' vibrations of polymorph S21: near contacts, from the learned potential's harmonic phonons
| Pair | Contacts in the primitive cell | Mean length (Å) | Static variance (Å²) | Thermal σ² at 20 K (Å²) | At 300 K | Range of lengths (Å) | Range of σ² at 300 K |
| --- | --- | --- | --- | --- | --- | --- | --- |
| Si–Si | 80 | 3.076 | 0.1051 | 0.0047 | 0.0107 | 2.576 to 3.433 | 0.0069 to 0.0233 |
| Si–Ni | 135 | 2.390 | 0.0100 | 0.0034 | 0.0078 | 2.289 to 2.866 | 0.0050 to 0.0306 |
| In–Si from 2.71 Å | 25 | 2.863 | 0.0086 | 0.0035 | 0.0103 | 2.710 to 3.079 | 0.0068 to 0.0170 |
| In–Si from 3.29 Å | 7 | 3.401 | 0.0022 | 0.0036 | 0.0117 | 3.291 to 3.439 | 0.0097 to 0.0149 |
| Ni–Ni | 40 | 2.506 | 0.0054 | 0.0025 | 0.0055 | 2.379 to 2.611 | 0.0032 to 0.0076 |
| In–Ni | 32 | 2.740 | 0.0092 | 0.0030 | 0.0113 | 2.513 to 2.994 | 0.0044 to 0.0333 |
| In–In | 66 | 3.325 | 0.0876 | 0.0042 | 0.0302 | 2.974 to 3.818 | 0.0083 to 0.1816 |

The atoms' vibrations in S21, where β is the reduced partition function ratio for a nominal isotope one unit heavier than the element's mean mass
| Element | Kinetic energy at 300 K (meV) | Mean force constant (N/m) | 1000 ln β per mass unit at 300 K | At 600 K |
| --- | --- | --- | --- | --- |
| Si | 45.05 | 145 | 8.34 | 2.15 |
| Ni | 42.03 | 156 | 2.11 | 0.54 |
| In | 39.58 | 74 | 0.27 | 0.07 |

Limits and warnings
The motion is harmonic, so the peaks are symmetric. These values have no error bar of their own.
With the force constants interpolated between the supercell's own wave vectors, S21 has imaginary modes down to 0.56i THz, which are left out of any sum that meets them. At q = (1/2, 1/2, 0) in the conventional cell's reciprocal axes, interpolation gives 0.56i THz, and a supercell that holds that wave vector gives 0.58i THz. So the structure may distort when cold, and values that hang on the lowest modes are unsure.
The potential has no spins, so magnetic order, its heat capacity and its coupling to the lattice are left out.
In S21 40% of the rms force at 600 K isn't harmonic, so its values at that temperature and above are rough.
No separate long-range electric term is added to the phonons, so the splitting of longitudinal from transverse optical modes is missing at Γ and rough near it.
The In–In shell has no clear end, as the next distance after 3.818 Å is 4.034 Å.
Neutrons are strongly absorbed by natural In, and that absorption is left out.

Wall time and hardware
The phonons, the pair distributions and the neutron spectra together, in the learned potential, for S21 (64 atoms in the cell): 174 s on one H100 and 20 CPU cores, both shared with up to five other calculations.
